# Searches of neighbouring compositions: In3Ag3N4O16

DFT here is VASP in r²SCAN+rVV10. “The potential” is a learned interatomic potential.

InAgN2O7, as DFT relaxed it:
P1; a 7.574, b 7.973, c 9.959, α 109.3, β 95.7, γ 92.0
In 0.844 0.395 0.352
In 0.632 0.637 0.614
In 0.338 0.385 0.357
In 0.135 0.658 0.610
Ag 0.881 0.330 0.718
Ag 0.567 0.692 0.250
Ag 0.393 0.368 0.766
Ag 0.066 0.674 0.204
N 0.886 0.279 0.066
N 0.628 0.989 0.695
N 0.827 0.009 0.356
N 0.680 0.645 0.945
N 0.373 0.255 0.065
N 0.127 0.014 0.652
N 0.332 0.050 0.363
N 0.183 0.708 0.922
O 0.821 0.431 0.120
O 0.632 0.894 0.565
O 0.926 0.226 0.945
O 0.599 0.506 0.380
O 0.630 0.151 0.733
O 0.625 0.905 0.784
O 0.909 0.189 0.150
O 0.666 0.545 0.809
O 0.546 0.637 0.006
O 0.875 0.173 0.433
O 0.912 0.891 0.383
O 0.880 0.538 0.587
O 0.819 0.732 0.001
O 0.700 0.977 0.263
O 0.285 0.389 0.134
O 0.990 0.940 0.673
O 0.363 0.207 0.935
O 0.099 0.524 0.379
O 0.138 0.174 0.665
O 0.258 0.921 0.614
O 0.464 0.184 0.139
O 0.142 0.544 0.868
O 0.203 0.787 0.052
O 0.458 0.159 0.436
O 0.330 0.890 0.346
O 0.372 0.529 0.588
O 0.208 0.798 0.840
O 0.203 0.113 0.307
In has 6 or 7 O at 2.07–2.53 Å; Ag has 4 to 7 O at 2.26–2.75 Å; N has 3 O at 1.21–1.32 Å.

The relaxation of InAgN2O7 on the coarser k-mesh, printed by the script:
step   energy/eV  volume/Å³  force/(eV/Å)  pressure/GPa  cycles
   1  -424.93945    571.583        0.4203         0.695      10
   2  -424.94326    560.224        0.4379          1.37      13
   3  -424.99591    563.548        0.1955         -0.11      13
   4  -424.99891    565.404        0.1812         -0.55      14
   5   -425.0099    564.297        0.0959        -0.195      13
   6  -425.00505    562.347        0.1368         0.102      14
   7  -425.01545    562.429        0.0924        -0.029      14
   8  -425.01088    563.005        0.1226        -0.212      13
   9  -425.02133    563.434        0.0828        -0.137      12
  10  -425.01967    563.413        0.0817        -0.148      12
  11  -425.02291    563.354        0.0246        -0.183      13

VASP's OSZICAR for InAgN2O7, on the final 3×3×3 k-mesh:
       N       E                     dE             d eps       ncg     rms          rms(c)
DAV:   1    -0.425045405063E+03   -0.42505E+03   -0.78536E+00 10952   0.237E+01    0.382E+00
DAV:   2    -0.425011858981E+03    0.33546E-01   -0.89736E-01 12080   0.842E+00    0.263E+00
DAV:   3    -0.425022687635E+03   -0.10829E-01   -0.18829E-01 12160   0.348E+00    0.160E+00
DAV:   4    -0.425025785501E+03   -0.30979E-02   -0.46238E-02 11752   0.232E+00    0.519E-01
DAV:   5    -0.425024805746E+03    0.97976E-03   -0.10641E-02 11552   0.115E+00    0.150E-01
DAV:   6    -0.425025070402E+03   -0.26466E-03   -0.25668E-03 12208   0.512E-01    0.220E-01
DAV:   7    -0.425025103542E+03   -0.33139E-04   -0.56313E-04 10952   0.193E-01    0.655E-02
DAV:   8    -0.425025102468E+03    0.10742E-05   -0.10640E-04  7504   0.150E-01
   1 F= -.42502510E+03 E0= -.42502510E+03  d E =-.321839E-11

In2Ag3N3O12, as DFT relaxed it:
P1; a 6.582, b 6.596, c 13.511, α 97.9, β 96.2, γ 118.6
In 0.378 0.322 0.448
In 0.309 0.801 0.361
In 0.881 0.831 0.449
In 0.805 0.302 0.358
Ag 0.421 0.086 0.664
Ag 0.777 0.663 0.166
Ag 0.903 0.249 0.912
Ag 0.850 0.511 0.654
Ag 0.234 0.122 0.165
Ag 0.388 0.779 0.908
N 0.208 0.553 0.122
N 0.493 0.339 0.895
N 0.405 0.633 0.640
N 0.696 0.058 0.123
N 0.938 0.803 0.876
N 0.944 0.104 0.667
O 0.247 0.995 0.489
O 0.344 0.619 0.208
O 0.424 0.142 0.314
O 0.153 0.354 0.068
O 0.680 0.952 0.385
O 0.135 0.677 0.090
O 0.507 0.168 0.843
O 0.081 0.954 0.952
O 0.754 0.799 0.840
O 0.012 0.966 0.688
O 0.509 0.780 0.588
O 0.884 0.209 0.731
O 0.746 0.503 0.489
O 0.848 0.136 0.206
O 0.928 0.643 0.313
O 0.654 0.866 0.067
O 0.178 0.461 0.401
O 0.597 0.165 0.098
O 0.985 0.649 0.833
O 0.646 0.463 0.973
O 0.331 0.375 0.864
O 0.397 0.435 0.622
O 0.928 0.138 0.577
O 0.304 0.674 0.706
In has 5 or 6 O at 2.02–2.35 Å; Ag has 3 to 7 O at 2.18–2.84 Å; N has 3 O at 1.23–1.29 Å.

The relaxation of In2Ag3N3O12 on the coarser k-mesh, printed by the script:
step   energy/eV  volume/Å³  force/(eV/Å)  pressure/GPa  cycles
   1  -420.35807    504.571        0.3637         0.527      10
   2  -420.35838    494.529        0.3624         1.641      13
   3   -420.3769    499.521        0.4898        -0.246      15
   4  -420.39924    502.167        0.2334        -0.776      14
   5  -420.40341    500.273        0.1366        -0.143      14
   6   -420.4047    498.374        0.1825         0.329      15
   7   -420.4107    499.468        0.2654         -0.15      14
   8  -420.41418    500.397        0.1022        -0.311      14
   9  -420.41615    499.416        0.1156        -0.031      14
  10  -420.41755    499.118        0.0524        -0.031      12
  11  -420.41842    499.371        0.0623        -0.056      12
  12  -420.41877    500.097        0.0609        -0.165      13
  13  -420.41958    499.852        0.0272         -0.13      13

VASP's OSZICAR for In2Ag3N3O12, on the final 4×4×2 k-mesh:
       N       E                     dE             d eps       ncg     rms          rms(c)
DAV:   1    -0.420474533684E+03   -0.42047E+03   -0.77537E+00 15680   0.228E+01    0.402E+00
DAV:   2    -0.420410219522E+03    0.64314E-01   -0.71694E-01 17256   0.927E+00    0.271E+00
DAV:   3    -0.420419137364E+03   -0.89178E-02   -0.20164E-01 17120   0.345E+00    0.187E+00
DAV:   4    -0.420420915207E+03   -0.17778E-02   -0.37796E-02 17176   0.227E+00    0.336E-01
DAV:   5    -0.420420757732E+03    0.15747E-03   -0.10147E-02 16656   0.115E+00    0.146E-01
DAV:   6    -0.420420939460E+03   -0.18173E-03   -0.22473E-03 17280   0.429E-01    0.184E-01
DAV:   7    -0.420420961882E+03   -0.22421E-04   -0.53535E-04 15272   0.209E-01    0.215E-02
DAV:   8    -0.420420976895E+03   -0.15014E-04   -0.14107E-04 12624   0.124E-01    0.184E-02
DAV:   9    -0.420420977701E+03   -0.80596E-06   -0.24603E-05  7792   0.810E-02
   1 F= -.42042098E+03 E0= -.42042098E+03  d E =-.833920E-25

In2Ag2N2O9, as DFT relaxed it:
P1; a 3.372, b 4.092, c 14.002, α 91.6, β 94.2, γ 91.2
In 0.992 0.700 0.644
In 0.536 0.214 0.789
Ag 0.239 0.036 0.255
Ag 0.085 0.734 0.945
N 0.470 0.803 0.450
N 0.713 0.519 0.132
O 0.064 0.223 0.880
O 0.006 0.202 0.672
O 0.523 0.708 0.740
O 0.467 0.659 0.533
O 0.680 0.046 0.444
O 0.256 0.676 0.383
O 0.697 0.450 0.221
O 0.921 0.767 0.114
O 0.532 0.354 0.068
In has 6 O at 2.08–2.36 Å; Ag has 3 or 4 O at 2.22–2.55 Å; N has 3 O at 1.22–1.33 Å.

The relaxation of In2Ag2N2O9 on the coarser k-mesh, printed by the script:
step   energy/eV  volume/Å³  force/(eV/Å)  pressure/GPa  cycles
   1  -163.54501    193.729        0.3115         0.859      11
   2  -163.53394    189.869        0.3087         2.042      11
   3   -163.5577    192.952         0.078        -0.086      12
   4  -163.55655    192.702        0.1283        -0.349      12
   5  -163.56205    192.702        0.0364         0.031      13
   6  -163.56223    192.937        0.0312        -0.237      13
   7  -163.56368     192.76        0.0263        -0.166      12
   8  -163.55774    191.919         0.157         0.061      15
   9  -163.56449    192.573        0.0272        -0.133      13
  10  -163.56441    192.435        0.0312         0.022      13
  11  -163.56494    192.585        0.0161        -0.093      15

VASP's OSZICAR for In2Ag2N2O9, on the final 7×6×2 k-mesh:
       N       E                     dE             d eps       ncg     rms          rms(c)
DAV:   1    -0.163629623172E+03   -0.16363E+03   -0.36089E+00 13584   0.234E+01    0.289E+00
DAV:   2    -0.163563964599E+03    0.65659E-01   -0.38792E-01 13576   0.997E+00    0.222E+00
DAV:   3    -0.163569233105E+03   -0.52685E-02   -0.10602E-01 14520   0.343E+00    0.169E+00
DAV:   4    -0.163573223723E+03   -0.39906E-02   -0.38131E-02 12696   0.433E+00    0.474E-01
DAV:   5    -0.163568278592E+03    0.49451E-02   -0.15263E-02 13000   0.245E+00    0.295E-01
DAV:   6    -0.163568705921E+03   -0.42733E-03   -0.38667E-03 14648   0.663E-01    0.634E-02
DAV:   7    -0.163568716258E+03   -0.10337E-04   -0.26474E-04 13808   0.152E-01    0.423E-02
DAV:   8    -0.163568709789E+03    0.64690E-05   -0.46545E-05 11696   0.101E-01    0.137E-02
DAV:   9    -0.163568706103E+03    0.36855E-05   -0.55582E-06  6592   0.800E-02
   1 F= -.16356871E+03 E0= -.16356871E+03  d E =-.398573E-16

In3Ag2N3O13, as DFT relaxed it:
P1; a 4.067, b 10.897, c 12.917, α 73.1, β 83.2, γ 85.4
In 0.608 0.032 0.601
In 0.169 0.813 0.570
In 0.736 0.888 0.363
In 0.927 0.875 0.080
In 0.475 0.641 0.092
In 0.485 0.999 0.879
Ag 0.270 0.071 0.183
Ag 0.749 0.444 0.860
Ag 0.009 0.214 0.713
Ag 0.064 0.405 0.493
N 0.595 0.619 0.348
N 0.414 0.529 0.632
N 0.813 0.199 0.397
N 0.754 0.740 0.810
N 0.494 0.381 0.138
N 0.230 0.245 0.947
O 0.645 0.658 0.894
O 0.226 0.877 0.397
O 0.669 0.849 0.548
O 0.468 0.417 0.624
O 0.750 0.236 0.484
O 0.659 0.100 0.400
O 0.204 0.602 0.573
O 0.556 0.570 0.694
O 0.003 0.252 0.322
O 0.117 0.994 0.605
O 0.787 0.672 0.391
O 0.006 0.711 0.756
O 0.803 0.969 0.197
O 0.561 0.502 0.388
O 0.974 0.991 0.914
O 0.967 0.672 0.100
O 0.522 0.266 0.159
O 0.255 0.322 0.850
O 0.005 0.262 0.014
O 0.448 0.454 0.041
O 0.512 0.440 0.208
O 0.443 0.154 0.970
O 0.449 0.851 0.039
O 0.603 0.848 0.781
O 0.449 0.684 0.269
O 0.527 0.127 0.723
In has 5 or 6 O at 2.05–2.48 Å; Ag has 2 to 6 O at 2.21–2.80 Å; N has 3 O at 1.20–1.30 Å.

The relaxation of In3Ag2N3O13 on the coarser k-mesh, printed by the script:
step   energy/eV  volume/Å³  force/(eV/Å)  pressure/GPa  cycles
   1  -445.62914    550.855        0.3784         0.925      10
   2  -445.63738    539.896        0.3463         1.711      13
   3  -445.69995    542.803        0.4818        -0.012      15
   4  -445.70712    547.017        0.2104        -0.669      15
   5  -445.72082    544.878        0.2073        -0.056      13
   6  -445.72596    542.916        0.2025         0.111      13
   7  -445.72877     543.63        0.2821        -0.122      13
   8  -445.72779     544.29        0.1797        -0.169      13
   9  -445.73244    543.907        0.1062         -0.19      13
  10   -445.7317    542.772        0.1409        -0.008      14
  11  -445.73459    542.684        0.0536         0.007      13
  12  -445.73634    543.296        0.0595        -0.116      14
  13  -445.73634    543.159        0.1507        -0.158      13
  14  -445.73746    543.188        0.0595         -0.18      13
  15  -445.72838    542.406         0.111        -0.182      15
  16   -445.7362    542.165        0.4292         0.098      13
  17  -445.73284    542.384        0.3933        -0.084      13
  18  -445.73854    542.593        0.0625        -0.152      13
  19  -445.73775     542.61        0.1956          -0.1      13
  20   -445.7345    542.327        0.2603         0.033      13
  21  -445.73813    542.532        0.0621         0.006      15
  22  -445.73118    543.292        0.1165        -0.122      15
  23  -445.73756    542.826         0.055        -0.034      13
  24  -445.73431    543.623        0.0904        -0.155      14
  25  -445.73752    543.131        0.0237        -0.066      13

VASP's OSZICAR for In3Ag2N3O13, on the final 6×3×2 k-mesh:
       N       E                     dE             d eps       ncg     rms          rms(c)
DAV:   1    -0.445783651833E+03   -0.44578E+03   -0.82747E+00 15776   0.248E+01    0.444E+00
DAV:   2    -0.445735220327E+03    0.48432E-01   -0.76856E-01 17376   0.946E+00    0.341E+00
DAV:   3    -0.445750594630E+03   -0.15374E-01   -0.21309E-01 17416   0.433E+00    0.224E+00
DAV:   4    -0.445754463019E+03   -0.38684E-02   -0.43100E-02 17096   0.233E+00    0.329E-01
DAV:   5    -0.445754615351E+03   -0.15233E-03   -0.10119E-02 16728   0.124E+00    0.148E-01
DAV:   6    -0.445754879015E+03   -0.26366E-03   -0.26487E-03 17440   0.450E-01    0.126E-01
DAV:   7    -0.445754936673E+03   -0.57658E-04   -0.67686E-04 15808   0.246E-01    0.447E-02
DAV:   8    -0.445754969520E+03   -0.32847E-04   -0.18704E-04 12224   0.141E-01    0.214E-02
DAV:   9    -0.445754970667E+03   -0.11470E-05   -0.49024E-05  9088   0.871E-02
   1 F= -.44575497E+03 E0= -.44575497E+03  d E =-.159884E-63

The lowest states of the two searches for In2Ag2N2O9, in the potential:
group  atoms  Å³/atom  meV/atom
P1        15    12.91       0.0
P1        15    12.64       0.6
P1        15    12.64       0.6
P1        30    12.66       1.4
P1        30    12.69       1.6
P1        30    12.73       2.2
P1        15    12.99       2.6
P1        15    12.95       2.6
P1        15    12.90       4.6
P1        30    12.77       5.3
P1        15    12.71       6.8
P1        15    12.68       8.1

The lowest of them:
P1; a 3.376, b 4.075, c 14.122, α 91.3, β 93.9, γ 91.1
In 0.977 0.718 0.645
In 0.517 0.229 0.788
Ag 0.276 0.001 0.251
Ag 0.051 0.746 0.943
N 0.464 0.816 0.453
N 0.741 0.491 0.132
O 0.043 0.236 0.877
O 0.989 0.220 0.673
O 0.504 0.725 0.739
O 0.455 0.681 0.537
O 0.674 0.058 0.445
O 0.256 0.682 0.388
O 0.722 0.425 0.220
O 0.950 0.738 0.113
O 0.562 0.325 0.069
In has 6 O at 2.07–2.35 Å; Ag has 3 or 4 O at 2.23–2.60 Å; N has 3 O at 1.21–1.32 Å.

The lowest states of the two searches for InAgN2O7, in the potential:
group  atoms  Å³/atom  meV/atom
P1        44    12.99       0.0
P1        44    12.56       0.1
P1        44    12.87       0.2
P-1       22    13.02       1.5
P1        44    13.08       2.5
P1        44    12.72       2.7
P1        22    12.01      14.2
P1        22    11.94      15.5
P1        22    12.57      17.1
P1        44    12.59      18.6
P1        44    12.59      19.5
P1        22    12.60      19.8

The lowest of them:
P1; a 7.562, b 8.086, c 9.991, α 109.8, β 94.8, γ 91.9
In 0.847 0.398 0.353
In 0.631 0.636 0.613
In 0.343 0.389 0.359
In 0.133 0.657 0.609
Ag 0.878 0.327 0.709
Ag 0.582 0.695 0.252
Ag 0.384 0.365 0.759
Ag 0.083 0.671 0.210
N 0.887 0.285 0.069
N 0.628 0.982 0.695
N 0.831 0.016 0.356
N 0.669 0.636 0.940
N 0.380 0.254 0.067
N 0.124 0.007 0.652
N 0.339 0.060 0.364
N 0.172 0.707 0.922
O 0.825 0.437 0.127
O 0.629 0.888 0.565
O 0.921 0.232 0.947
O 0.602 0.508 0.381
O 0.629 0.142 0.734
O 0.627 0.899 0.783
O 0.911 0.196 0.151
O 0.656 0.540 0.803
O 0.539 0.621 0.003
O 0.875 0.180 0.432
O 0.917 0.903 0.385
O 0.879 0.539 0.586
O 0.804 0.726 0.994
O 0.706 0.981 0.263
O 0.291 0.385 0.139
O 0.987 0.931 0.670
O 0.368 0.207 0.937
O 0.103 0.525 0.381
O 0.134 0.165 0.668
O 0.256 0.915 0.615
O 0.473 0.185 0.139
O 0.132 0.546 0.872
O 0.189 0.791 0.051
O 0.465 0.167 0.435
O 0.338 0.902 0.345
O 0.370 0.531 0.587
O 0.199 0.791 0.837
O 0.210 0.123 0.310
In has 6 O at 2.06–2.42 Å; Ag has 4 to 7 O at 2.29–2.76 Å; N has 3 O at 1.20–1.32 Å.

The lowest states of the two searches for In3Ag4N5O19, in the potential:
group  atoms  Å³/atom  meV/atom
P1        62    14.39       0.0
P1        62    14.55       7.2
P1        62    14.19      19.5
P1        62    15.57      19.8
P1        62    14.11      20.3
P1        62    14.34      21.9
P1        62    13.71      35.3
P1        62    14.68      37.1
P1        62    14.98      37.4
P1        62    14.43      37.6
P1        62    14.51      38.2
P1        62    14.67      39.1

The lowest of them:
P1; a 7.365, b 10.512, c 12.775, α 111.7, β 94.4, γ 100.5
In 0.885 0.154 0.367
In 0.085 0.871 0.242
In 0.577 0.825 0.211
In 0.602 0.438 0.764
In 0.721 0.558 0.054
In 0.405 0.521 0.562
Ag 0.222 0.539 0.126
Ag 0.925 0.303 0.846
Ag 0.038 0.674 0.537
Ag 0.363 0.129 0.474
Ag 0.343 0.747 0.410
Ag 0.759 0.026 0.075
Ag 0.559 0.887 0.678
Ag 0.268 0.245 0.058
N 0.684 0.387 0.424
N 0.184 0.330 0.311
N 0.420 0.318 0.874
N 0.480 0.691 0.823
N 0.879 0.441 0.211
N 0.817 0.807 0.430
N 0.324 0.965 0.084
N 0.028 0.482 0.688
N 0.864 0.115 0.892
N 0.659 0.152 0.561
O 0.798 0.491 0.897
O 0.412 0.791 0.840
O 0.050 0.235 0.247
O 0.659 0.511 0.470
O 0.445 0.369 0.613
O 0.592 0.659 0.747
O 0.554 0.284 0.382
O 0.302 0.393 0.274
O 0.323 0.817 0.279
O 0.364 0.698 0.552
O 0.503 0.337 0.972
O 0.021 0.808 0.837
O 0.715 0.431 0.215
O 0.718 0.022 0.858
O 0.962 0.787 0.916
O 0.819 0.808 0.527
O 0.852 0.375 0.421
O 0.192 0.358 0.418
O 0.655 0.176 0.664
O 0.706 0.868 0.397
O 0.932 0.485 0.129
O 0.498 0.612 0.125
O 0.258 0.251 0.849
O 0.450 0.610 0.875
O 0.680 0.029 0.238
O 0.368 0.851 0.069
O 0.139 0.553 0.647
O 0.860 0.486 0.674
O 0.404 0.047 0.045
O 0.193 0.997 0.140
O 0.837 0.774 0.141
O 0.091 0.416 0.737
O 0.947 0.136 0.989
O 0.103 0.060 0.626
O 0.082 0.049 0.378
O 0.821 0.185 0.538
O 0.922 0.747 0.366
O 0.191 0.991 0.659
In has 3 to 6 O at 1.97–2.41 Å; Ag has 2 to 5 O at 2.05–2.69 Å; N has 2 or 3 O at 1.20–1.35 Å; O–O contacts of 1.21 Å.

The lowest states of the two searches for In4Ag3N5O20, in the potential:
group  atoms  Å³/atom  meV/atom
P1        64    12.72       0.0
P1        64    12.84      12.7
P1        64    12.83      14.0
P1        64    12.92      17.2
P1        64    13.17      17.3
P1        64    12.96      18.0
P1        64    13.36      26.2
P1        32    13.92      28.9
P1        64    13.37      30.5
P1        64    13.83      31.1
P1        32    12.43      33.6
P1        32    14.07      34.2

The lowest of them:
P1; a 3.470, b 8.822, c 26.676, α 91.2, β 90.4, γ 94.2
In 0.972 0.692 0.571
In 0.583 0.028 0.605
In 0.098 0.983 0.714
In 0.530 0.667 0.693
In 0.819 0.520 0.100
In 0.211 0.181 0.066
In 0.330 0.471 0.209
In 0.759 0.156 0.187
Ag 0.153 0.684 0.813
Ag 0.080 0.358 0.623
Ag 0.167 0.243 0.900
Ag 0.197 0.179 0.309
Ag 0.265 0.844 0.130
Ag 0.949 0.770 0.407
N 0.140 0.649 0.017
N 0.591 0.534 0.891
N 0.540 0.039 0.820
N 0.485 0.039 0.985
N 0.389 0.319 0.728
N 0.911 0.158 0.521
N 0.413 0.052 0.400
N 0.923 0.539 0.313
N 0.643 0.550 0.489
N 0.565 0.853 0.244
O 0.915 0.712 0.049
O 0.002 0.598 0.641
O 0.722 0.667 0.887
O 0.235 0.711 0.979
O 0.259 0.150 0.983
O 0.104 0.110 0.638
O 0.681 0.217 0.553
O 0.580 0.907 0.677
O 0.491 0.811 0.574
O 0.045 0.741 0.733
O 0.684 0.453 0.926
O 0.542 0.515 0.534
O 0.305 0.967 0.846
O 0.609 0.983 0.775
O 0.612 0.284 0.695
O 0.349 0.456 0.740
O 0.352 0.476 0.858
O 0.702 0.162 0.833
O 0.613 0.982 0.949
O 0.184 0.218 0.750
O 0.017 0.227 0.485
O 0.218 0.090 0.137
O 0.556 0.182 0.394
O 0.009 0.027 0.531
O 0.910 0.661 0.487
O 0.341 0.601 0.137
O 0.249 0.520 0.030
O 0.810 0.396 0.171
O 0.737 0.302 0.070
O 0.281 0.228 0.229
O 0.497 0.972 0.436
O 0.564 0.001 0.030
O 0.116 0.462 0.339
O 0.860 0.494 0.266
O 0.368 0.729 0.240
O 0.730 0.907 0.204
O 0.169 0.994 0.368
O 0.783 0.656 0.327
O 0.505 0.490 0.452
O 0.601 0.925 0.283
In has 5 to 7 O at 2.02–2.42 Å; Ag has 3 to 7 O at 2.19–2.88 Å; N has 3 O at 1.19–1.33 Å.

The lowest states of the two searches for In3Ag2N3O13, in the potential:
group  atoms  Å³/atom  meV/atom
P1        42    13.12       0.0
P1        42    13.07       2.2
P1        42    13.28       2.7
P1        42    13.18       2.8
P1        42    13.44       3.0
P1        42    13.42       3.6
P1        42    13.41       3.7
P1        42    13.38       3.7
P1        42    13.33       3.7
P1        42    13.49       4.2
P1        42    13.23       4.5
P1        42    13.16       4.8

The lowest of them:
P1; a 4.051, b 11.022, c 12.956, α 73.9, β 82.6, γ 86.2
In 0.627 0.028 0.604
In 0.180 0.815 0.568
In 0.757 0.886 0.364
In 0.931 0.871 0.081
In 0.473 0.643 0.085
In 0.496 0.996 0.883
Ag 0.316 0.062 0.178
Ag 0.748 0.442 0.859
Ag 0.031 0.201 0.720
Ag 0.042 0.418 0.482
N 0.600 0.624 0.344
N 0.388 0.531 0.630
N 0.810 0.199 0.402
N 0.750 0.739 0.809
N 0.474 0.389 0.136
N 0.221 0.241 0.951
O 0.638 0.658 0.892
O 0.244 0.876 0.397
O 0.683 0.849 0.547
O 0.412 0.421 0.623
O 0.761 0.231 0.492
O 0.677 0.097 0.406
O 0.202 0.610 0.569
O 0.538 0.567 0.693
O 0.971 0.262 0.323
O 0.134 0.989 0.608
O 0.798 0.676 0.385
O 0.997 0.710 0.752
O 0.831 0.963 0.199
O 0.561 0.508 0.384
O 0.982 0.988 0.920
O 0.964 0.673 0.096
O 0.488 0.276 0.159
O 0.236 0.320 0.857
O 0.001 0.251 0.022
O 0.452 0.458 0.038
O 0.481 0.450 0.205
O 0.446 0.156 0.968
O 0.453 0.848 0.039
O 0.608 0.846 0.783
O 0.455 0.687 0.267
O 0.547 0.117 0.728
In has 5 or 6 O at 2.04–2.46 Å; Ag has 2 to 5 O at 2.20–2.80 Å; N has 3 O at 1.20–1.30 Å.

The lowest states of the two searches for In2Ag3N3O12, in the potential:
group  atoms  Å³/atom  meV/atom
P1        40    12.61       0.0
P1        20    12.67       0.1
P1        20    12.60       0.2
P1        20    12.60       0.2
P1        20    12.57       0.7
P1        20    12.60       0.8
P1        20    12.60       0.8
P1        40    12.66       1.0
P1        20    12.54       1.3
P1        20    12.63       1.5
P1        20    12.59       1.5
P1        20    12.71       1.8

The lowest of them:
P1; a 6.559, b 6.588, c 13.665, α 98.1, β 96.3, γ 118.2
In 0.879 0.936 0.553
In 0.442 0.948 0.639
In 0.386 0.437 0.553
In 0.945 0.449 0.642
Ag 0.417 0.747 0.337
Ag 0.482 0.593 0.831
Ag 0.341 0.996 0.090
Ag 0.860 0.203 0.349
Ag 0.971 0.074 0.830
Ag 0.872 0.480 0.090
N 0.432 0.079 0.876
N 0.443 0.601 0.106
N 0.992 0.767 0.362
N 0.929 0.570 0.875
N 0.928 0.066 0.124
N 0.435 0.273 0.334
O 0.513 0.762 0.514
O 0.409 0.126 0.790
O 0.829 0.113 0.685
O 0.289 0.079 0.930
O 0.568 0.294 0.614
O 0.590 0.039 0.907
O 0.325 0.669 0.158
O 0.006 0.135 0.050
O 0.958 0.915 0.159
O 0.275 0.317 0.310
O 0.190 0.916 0.412
O 0.483 0.153 0.271
O 0.021 0.262 0.514
O 0.923 0.637 0.792
O 0.328 0.614 0.685
O 0.789 0.577 0.929
O 0.061 0.780 0.600
O 0.069 0.505 0.902
O 0.817 0.154 0.167
O 0.485 0.671 0.028
O 0.512 0.473 0.138
O 0.815 0.783 0.382
O 0.553 0.347 0.423
O 0.963 0.604 0.295
In has 5 or 6 O at 2.01–2.34 Å; Ag has 2 to 8 O at 2.19–2.81 Å; N has 3 O at 1.23–1.29 Å.
